# Tests for magnetic moments: Y2V4Cu3O16

The nominal charges in Y2V4Cu3O16 are Y +3, V +5, Cu +2 and O -2.

Our DFT code, spin-polarised r²SCAN+U with U in eV of Cu 3.43, polymorph S1, seeded moments: free atoms (some lines and columns)
Crystal: 25 atoms, lattice volume = 289.304 Å³
Starting moments: Σ|m| = 3.26 μB on 5 of 25 sites
SCF iter   1: F=-48386.451983 eV  dr2=1.56e1  M=2.190 μB ∫|m|=2.264 μB
SCF iter   2: F=-48392.062585 eV  dr2=8.36e0  M=3.000 μB ∫|m|=3.087 μB
SCF iter  11: F=-48396.395032 eV  dr2=1.57e-3  M=3.000 μB ∫|m|=3.208 μB
SCF iter  21: F=-48396.402560 eV  dr2=2.37e-6  M=3.000 μB ∫|m|=3.209 μB
SCF converged after 21 iterations
Magnetization: 3.0000 μB (115.0000 up, 112.0000 down)
Absolute magnetization: 3.1801 μB (∫|ρ↑−ρ↓|, with the PAW one-centre terms)
E sigma→0 (E₀):  -48396.402560 eV

Our DFT code, spin-polarised r²SCAN+U with U in eV of Cu 3.43, polymorph S1, seeded moments: nominal charges (some lines and columns)
Crystal: 25 atoms, lattice volume = 289.304 Å³
Starting moments: Σ|m| = 3.11 μB on 5 of 25 sites
SCF iter   1: dr2=1.57e1  M=3.000 μB ∫|m|=3.107 μB
SCF iter   2: dr2=6.70e0  M=3.000 μB ∫|m|=3.132 μB
SCF iter  14: F=-48396.282024 eV  dr2=6.25e-2  M=3.000 μB ∫|m|=3.206 μB
SCF iter  26: F=-48396.402556 eV  dr2=3.59e-6  M=3.000 μB ∫|m|=3.209 μB
SCF converged after 26 iterations
Magnetization: 3.0000 μB (115.0000 up, 112.0000 down)
Absolute magnetization: 3.1801 μB (∫|ρ↑−ρ↓|, with the PAW one-centre terms)
E sigma→0 (E₀):  -48396.402556 eV

Our DFT code, spin-polarised r²SCAN+U with U in eV of Cu 3.43, polymorph S1, seeded moments: last state (some lines and columns)
Crystal: 25 atoms, lattice volume = 289.304 Å³
Starting moments: Σ|m| = 2.08 μB on 3 of 25 sites
SCF iter   1: dr2=1.47e1  M=3.000 μB ∫|m|=3.053 μB
SCF iter   2: dr2=6.46e0  M=3.000 μB ∫|m|=3.164 μB
SCF iter   7: dr2=9.86e-3  M=3.000 μB ∫|m|=3.207 μB
SCF iter  13: F=-48396.402562 eV  dr2=1.82e-5  M=3.000 μB ∫|m|=3.209 μB
SCF converged after 13 iterations
Magnetization: 3.0000 μB (115.0000 up, 112.0000 down)
Absolute magnetization: 3.1800 μB (∫|ρ↑−ρ↓|, with the PAW one-centre terms)
E sigma→0 (E₀):  -48396.402562 eV

Our DFT code, spin-polarised r²SCAN+U with U in eV of Cu 3.38, polymorph S2, seeded moments: free atoms (some lines and columns)
Crystal: 25 atoms, lattice volume = 304.421 Å³
Starting moments: Σ|m| = 3.54 μB on 7 of 25 sites
SCF iter   1: F=-48390.001700 eV  dr2=1.18e1  M=2.335 μB ∫|m|=2.464 μB
SCF iter   2: F=-48394.387163 eV  dr2=5.59e0  M=2.834 μB ∫|m|=2.990 μB
SCF iter  11: F=-48396.435178 eV  dr2=2.40e-3  M=3.000 μB ∫|m|=3.274 μB
SCF iter  21: F=-48396.440796 eV  dr2=3.92e-6  M=3.000 μB ∫|m|=3.278 μB
SCF converged after 21 iterations
Magnetization: 3.0000 μB (115.0000 up, 112.0000 down)
Absolute magnetization: 3.2385 μB (∫|ρ↑−ρ↓|, with the PAW one-centre terms)
E sigma→0 (E₀):  -48396.440796 eV

Our DFT code, spin-polarised r²SCAN+U with U in eV of Cu 3.38, polymorph S2, seeded moments: nominal charges (some lines and columns)
Crystal: 25 atoms, lattice volume = 304.421 Å³
Starting moments: Σ|m| = 3.39 μB on 7 of 25 sites
SCF iter   1: dr2=1.07e1  M=3.000 μB ∫|m|=3.143 μB
SCF iter   2: dr2=5.49e0  M=3.000 μB ∫|m|=3.167 μB
SCF iter  10: F=-48396.373397 eV  dr2=1.05e-3  M=3.000 μB ∫|m|=3.267 μB
SCF iter  18: F=-48396.440772 eV  dr2=9.67e-6  M=3.000 μB ∫|m|=3.278 μB
SCF converged after 18 iterations
Magnetization: 3.0000 μB (115.0000 up, 112.0000 down)
Absolute magnetization: 3.2385 μB (∫|ρ↑−ρ↓|, with the PAW one-centre terms)
E sigma→0 (E₀):  -48396.440772 eV

Our DFT code, spin-polarised r²SCAN+U with U in eV of Cu 3.38, polymorph S2, seeded moments: last state (some lines and columns)
Crystal: 25 atoms, lattice volume = 304.421 Å³
Starting moments: Σ|m| = 2.43 μB on 7 of 25 sites
SCF iter   1: dr2=1.04e1  M=3.000 μB ∫|m|=3.096 μB
SCF iter   2: dr2=5.37e0  M=3.000 μB ∫|m|=3.240 μB
SCF iter   8: dr2=1.69e-3  M=3.000 μB ∫|m|=3.270 μB
SCF iter  15: F=-48396.440795 eV  dr2=1.57e-6  M=3.000 μB ∫|m|=3.278 μB
SCF converged after 15 iterations
Magnetization: 3.0000 μB (115.0000 up, 112.0000 down)
Absolute magnetization: 3.2385 μB (∫|ρ↑−ρ↓|, with the PAW one-centre terms)
E sigma→0 (E₀):  -48396.440795 eV

Our DFT code, spin-polarised r²SCAN+U with U in eV of Cu 3.45, polymorph S3, seeded moments: free atoms (some lines and columns)
Crystal: 50 atoms, lattice volume = 579.521 Å³
Starting moments: Σ|m| = 6.52 μB on 10 of 50 sites
SCF iter   1: F=-96767.074200 eV  dr2=3.72e1  M=3.886 μB ∫|m|=4.087 μB
SCF iter   2: F=-96754.353129 eV  dr2=4.51e1  M=4.012 μB ∫|m|=4.298 μB
SCF iter  11: F=-96792.756600 eV  dr2=2.10e-2  M=6.000 μB ∫|m|=6.416 μB
SCF iter  20: F=-96792.787003 eV  dr2=1.47e-5  M=6.000 μB ∫|m|=6.432 μB
SCF converged after 20 iterations
Magnetization: 6.0000 μB (230.0000 up, 224.0000 down)
Absolute magnetization: 6.3712 μB (∫|ρ↑−ρ↓|, with the PAW one-centre terms)
E sigma→0 (E₀):  -96792.787003 eV

Our DFT code, spin-polarised r²SCAN+U with U in eV of Cu 3.45, polymorph S3, seeded moments: nominal charges (some lines and columns)
Crystal: 50 atoms, lattice volume = 579.521 Å³
Starting moments: Σ|m| = 6.22 μB on 10 of 50 sites
SCF iter   1: dr2=3.01e1  M=6.000 μB ∫|m|=6.223 μB
SCF iter   2: dr2=1.32e1  M=6.000 μB ∫|m|=6.272 μB
SCF iter  22: F=-96792.444103 eV  dr2=9.06e-2  M=6.000 μB ∫|m|=6.445 μB
SCF iter  42: F=-96792.787031 eV  dr2=6.11e-7  M=6.000 μB ∫|m|=6.432 μB
SCF converged after 42 iterations
Magnetization: 6.0000 μB (230.0000 up, 224.0000 down)
Absolute magnetization: 6.3711 μB (∫|ρ↑−ρ↓|, with the PAW one-centre terms)
E sigma→0 (E₀):  -96792.787031 eV

Our DFT code, spin-polarised r²SCAN+U with U in eV of Cu 3.45, polymorph S3, seeded moments: last state (some lines and columns)
Crystal: 50 atoms, lattice volume = 579.521 Å³
Starting moments: Σ|m| = 4.41 μB on 9 of 50 sites
SCF iter   1: dr2=2.79e1  M=6.000 μB ∫|m|=6.119 μB
SCF iter   2: dr2=1.25e1  M=6.000 μB ∫|m|=6.347 μB
SCF iter   8: dr2=2.98e-3  M=6.000 μB ∫|m|=6.407 μB
SCF iter  15: F=-96792.787027 eV  dr2=4.28e-6  M=6.000 μB ∫|m|=6.432 μB
SCF converged after 15 iterations
Magnetization: 6.0000 μB (230.0000 up, 224.0000 down)
Absolute magnetization: 6.3712 μB (∫|ρ↑−ρ↓|, with the PAW one-centre terms)
E sigma→0 (E₀):  -96792.787027 eV

Our DFT code, spin-polarised r²SCAN+U with U in eV of Cu 3.46, polymorph S5, seeded moments: free atoms (some lines and columns)
Crystal: 50 atoms, lattice volume = 577.531 Å³
Starting moments: Σ|m| = 6.54 μB on 10 of 50 sites
SCF iter   1: F=-96769.901307 eV  dr2=3.40e1  M=3.272 μB ∫|m|=3.516 μB
SCF iter   2: F=-96784.277471 eV  dr2=1.59e1  M=5.981 μB ∫|m|=6.141 μB
SCF iter  10: F=-96792.743752 eV  dr2=2.39e-3  M=6.000 μB ∫|m|=6.411 μB
SCF iter  19: F=-96792.767137 eV  dr2=2.66e-5  M=6.000 μB ∫|m|=6.428 μB
SCF converged after 19 iterations
Magnetization: 6.0000 μB (230.0000 up, 224.0000 down)
Absolute magnetization: 6.3741 μB (∫|ρ↑−ρ↓|, with the PAW one-centre terms)
E sigma→0 (E₀):  -96792.767137 eV

Our DFT code, spin-polarised r²SCAN+U with U in eV of Cu 3.46, polymorph S5, seeded moments: nominal charges (some lines and columns)
Crystal: 50 atoms, lattice volume = 577.531 Å³
Starting moments: Σ|m| = 6.24 μB on 10 of 50 sites
SCF iter   1: dr2=2.94e1  M=6.000 μB ∫|m|=6.230 μB
SCF iter   2: dr2=1.31e1  M=6.000 μB ∫|m|=6.278 μB
SCF iter  19: F=-96791.229079 eV  dr2=6.92e-1  M=6.000 μB ∫|m|=6.403 μB
SCF iter  37: F=-96792.767114 eV  dr2=7.44e-6  M=6.000 μB ∫|m|=6.428 μB
SCF converged after 37 iterations
Magnetization: 6.0000 μB (230.0000 up, 224.0000 down)
Absolute magnetization: 6.3741 μB (∫|ρ↑−ρ↓|, with the PAW one-centre terms)
E sigma→0 (E₀):  -96792.767114 eV

Our DFT code, spin-polarised r²SCAN+U with U in eV of Cu 3.46, polymorph S5, seeded moments: last state (some lines and columns)
Crystal: 50 atoms, lattice volume = 577.531 Å³
Starting moments: Σ|m| = 4.27 μB on 8 of 50 sites
SCF iter   1: dr2=2.68e1  M=6.000 μB ∫|m|=6.109 μB
SCF iter   2: dr2=1.22e1  M=6.000 μB ∫|m|=6.336 μB
SCF iter   8: dr2=2.64e-3  M=6.000 μB ∫|m|=6.401 μB
SCF iter  15: F=-96792.767149 eV  dr2=4.01e-6  M=6.000 μB ∫|m|=6.428 μB
SCF converged after 15 iterations
Magnetization: 6.0000 μB (230.0000 up, 224.0000 down)
Absolute magnetization: 6.3742 μB (∫|ρ↑−ρ↓|, with the PAW one-centre terms)
E sigma→0 (E₀):  -96792.767149 eV

Our DFT code, spin-polarised r²SCAN+U with U in eV of Cu 3.45, polymorph S6, seeded moments: free atoms (some lines and columns)
Crystal: 50 atoms, lattice volume = 580.056 Å³
Starting moments: Σ|m| = 6.74 μB on 12 of 50 sites
SCF iter   1: F=-96765.939206 eV  dr2=3.80e1  M=3.876 μB ∫|m|=4.115 μB
SCF iter   2: F=-96784.973484 eV  dr2=1.51e1  M=5.999 μB ∫|m|=6.182 μB
SCF iter  11: F=-96792.689470 eV  dr2=2.18e-3  M=6.000 μB ∫|m|=6.423 μB
SCF iter  20: F=-96792.704269 eV  dr2=5.62e-6  M=6.000 μB ∫|m|=6.428 μB
SCF converged after 20 iterations
Magnetization: 6.0000 μB (230.0000 up, 224.0000 down)
Absolute magnetization: 6.3715 μB (∫|ρ↑−ρ↓|, with the PAW one-centre terms)
E sigma→0 (E₀):  -96792.704269 eV

Our DFT code, spin-polarised r²SCAN+U with U in eV of Cu 3.45, polymorph S6, seeded moments: nominal charges (some lines and columns)
Crystal: 50 atoms, lattice volume = 580.056 Å³
Starting moments: Σ|m| = 6.44 μB on 12 of 50 sites
SCF iter   1: dr2=2.89e1  M=6.000 μB ∫|m|=6.229 μB
SCF iter   2: dr2=1.27e1  M=6.000 μB ∫|m|=6.279 μB
SCF iter  14: F=-96792.523961 eV  dr2=1.30e-1  M=6.000 μB ∫|m|=6.427 μB
SCF iter  26: F=-96792.704265 eV  dr2=6.25e-6  M=6.000 μB ∫|m|=6.428 μB
SCF converged after 26 iterations
Magnetization: 6.0000 μB (230.0000 up, 224.0000 down)
Absolute magnetization: 6.3713 μB (∫|ρ↑−ρ↓|, with the PAW one-centre terms)
E sigma→0 (E₀):  -96792.704265 eV

Our DFT code, spin-polarised r²SCAN+U with U in eV of Cu 3.45, polymorph S6, seeded moments: last state (some lines and columns)
Crystal: 50 atoms, lattice volume = 580.056 Å³
Starting moments: Σ|m| = 4.27 μB on 8 of 50 sites
SCF iter   1: dr2=2.72e1  M=6.000 μB ∫|m|=6.112 μB
SCF iter   2: dr2=1.22e1  M=6.000 μB ∫|m|=6.341 μB
SCF iter   8: dr2=2.92e-3  M=6.000 μB ∫|m|=6.402 μB
SCF iter  15: F=-96792.704284 eV  dr2=4.27e-6  M=6.000 μB ∫|m|=6.428 μB
SCF converged after 15 iterations
Magnetization: 6.0000 μB (230.0000 up, 224.0000 down)
Absolute magnetization: 6.3714 μB (∫|ρ↑−ρ↓|, with the PAW one-centre terms)
E sigma→0 (E₀):  -96792.704284 eV

Our DFT code, spin-polarised r²SCAN+U with U in eV of Cu 3.49, polymorph S7, seeded moments: free atoms (some lines and columns)
Crystal: 50 atoms, lattice volume = 581.644 Å³
Starting moments: Σ|m| = 6.88 μB on 13 of 50 sites
SCF iter   1: F=-96769.613271 eV  dr2=3.39e1  M=3.083 μB ∫|m|=3.422 μB
SCF iter   2: F=-96784.952291 eV  dr2=1.50e1  M=5.999 μB ∫|m|=6.189 μB
SCF iter  10: F=-96792.674437 eV  dr2=2.47e-3  M=6.000 μB ∫|m|=6.438 μB
SCF iter  19: F=-96792.697437 eV  dr2=2.07e-5  M=6.000 μB ∫|m|=6.454 μB
SCF converged after 19 iterations
Magnetization: 6.0000 μB (230.0000 up, 224.0000 down)
Absolute magnetization: 6.3924 μB (∫|ρ↑−ρ↓|, with the PAW one-centre terms)
E sigma→0 (E₀):  -96792.697437 eV

Our DFT code, spin-polarised r²SCAN+U with U in eV of Cu 3.49, polymorph S7, seeded moments: nominal charges (some lines and columns)
Crystal: 50 atoms, lattice volume = 581.644 Å³
Starting moments: Σ|m| = 6.58 μB on 13 of 50 sites
SCF iter   1: dr2=2.74e1  M=6.000 μB ∫|m|=6.251 μB
SCF iter   2: dr2=1.24e1  M=6.000 μB ∫|m|=6.298 μB
SCF iter  22: F=-96792.375770 eV  dr2=8.88e-2  M=6.000 μB ∫|m|=6.465 μB
SCF iter  42: F=-96792.697449 eV  dr2=7.49e-7  M=6.000 μB ∫|m|=6.454 μB
SCF converged after 42 iterations
Magnetization: 6.0000 μB (230.0000 up, 224.0000 down)
Absolute magnetization: 6.3922 μB (∫|ρ↑−ρ↓|, with the PAW one-centre terms)
E sigma→0 (E₀):  -96792.697449 eV

Our DFT code, spin-polarised r²SCAN+U with U in eV of Cu 3.49, polymorph S7, seeded moments: last state (some lines and columns)
Crystal: 50 atoms, lattice volume = 581.644 Å³
Starting moments: Σ|m| = 4.44 μB on 10 of 50 sites
SCF iter   1: dr2=2.54e1  M=6.000 μB ∫|m|=6.128 μB
SCF iter   2: dr2=1.17e1  M=6.000 μB ∫|m|=6.371 μB
SCF iter   8: dr2=2.55e-3  M=6.000 μB ∫|m|=6.430 μB
SCF iter  15: F=-96792.697446 eV  dr2=4.30e-6  M=6.000 μB ∫|m|=6.454 μB
SCF converged after 15 iterations
Magnetization: 6.0000 μB (230.0000 up, 224.0000 down)
Absolute magnetization: 6.3924 μB (∫|ρ↑−ρ↓|, with the PAW one-centre terms)
E sigma→0 (E₀):  -96792.697446 eV

Our DFT code, spin-polarised r²SCAN+U with U in eV of Cu 3.52, polymorph S8, seeded moments: free atoms (some lines and columns)
Crystal: 25 atoms, lattice volume = 293.397 Å³
Starting moments: Σ|m| = 3.52 μB on 7 of 25 sites
SCF iter   1: F=-48387.264427 eV  dr2=1.42e1  M=1.897 μB ∫|m|=2.029 μB
SCF iter   2: F=-48393.768102 eV  dr2=5.83e0  M=3.000 μB ∫|m|=3.119 μB
SCF iter   9: F=-48396.307515 eV  dr2=2.93e-3  M=3.000 μB ∫|m|=3.233 μB
SCF iter  17: F=-48396.323808 eV  dr2=8.87e-6  M=3.000 μB ∫|m|=3.245 μB
SCF converged after 17 iterations
Magnetization: 3.0000 μB (115.0000 up, 112.0000 down)
Absolute magnetization: 3.2092 μB (∫|ρ↑−ρ↓|, with the PAW one-centre terms)
E sigma→0 (E₀):  -48396.323808 eV

Our DFT code, spin-polarised r²SCAN+U with U in eV of Cu 3.52, polymorph S8, seeded moments: nominal charges (some lines and columns)
Crystal: 25 atoms, lattice volume = 293.397 Å³
Starting moments: Σ|m| = 3.37 μB on 7 of 25 sites
SCF iter   1: dr2=1.27e1  M=3.000 μB ∫|m|=3.130 μB
SCF iter   2: dr2=5.79e0  M=3.000 μB ∫|m|=3.156 μB
SCF iter  12: F=-48396.227019 eV  dr2=1.32e-1  M=3.000 μB ∫|m|=3.235 μB
SCF iter  23: F=-48396.323802 eV  dr2=1.02e-5  M=3.000 μB ∫|m|=3.245 μB
SCF converged after 23 iterations
Magnetization: 3.0000 μB (115.0000 up, 112.0000 down)
Absolute magnetization: 3.2092 μB (∫|ρ↑−ρ↓|, with the PAW one-centre terms)
E sigma→0 (E₀):  -48396.323802 eV

Our DFT code, spin-polarised r²SCAN+U with U in eV of Cu 3.52, polymorph S8, seeded moments: last state (some lines and columns)
Crystal: 25 atoms, lattice volume = 293.397 Å³
Starting moments: Σ|m| = 2.19 μB on 5 of 25 sites
SCF iter   1: dr2=1.20e1  M=3.000 μB ∫|m|=3.072 μB
SCF iter   2: dr2=5.57e0  M=3.000 μB ∫|m|=3.201 μB
SCF iter   8: dr2=1.25e-3  M=3.000 μB ∫|m|=3.232 μB
SCF iter  15: F=-48396.323808 eV  dr2=2.37e-6  M=3.000 μB ∫|m|=3.245 μB
SCF converged after 15 iterations
Magnetization: 3.0000 μB (115.0000 up, 112.0000 down)
Absolute magnetization: 3.2093 μB (∫|ρ↑−ρ↓|, with the PAW one-centre terms)
E sigma→0 (E₀):  -48396.323808 eV

Our DFT code, spin-polarised r²SCAN+U with U in eV of Cu 3.56, polymorph S9, seeded moments: free atoms (some lines and columns)
Crystal: 25 atoms, lattice volume = 314.888 Å³
Starting moments: Σ|m| = 3.24 μB on 5 of 25 sites
SCF iter   1: F=-48388.963188 eV  dr2=1.34e1  M=2.743 μB ∫|m|=2.839 μB
SCF iter   2: F=-48393.533753 eV  dr2=6.93e0  M=3.000 μB ∫|m|=3.136 μB
SCF iter   8: F=-48396.337788 eV  dr2=1.07e-2  M=3.000 μB ∫|m|=3.281 μB
SCF iter  15: F=-48396.358681 eV  dr2=4.80e-6  M=3.000 μB ∫|m|=3.266 μB
SCF converged after 15 iterations
Magnetization: 3.0000 μB (115.0000 up, 112.0000 down)
Absolute magnetization: 3.2255 μB (∫|ρ↑−ρ↓|, with the PAW one-centre terms)
E sigma→0 (E₀):  -48396.358681 eV

Our DFT code, spin-polarised r²SCAN+U with U in eV of Cu 3.56, polymorph S9, seeded moments: nominal charges (some lines and columns)
Crystal: 25 atoms, lattice volume = 314.888 Å³
Starting moments: Σ|m| = 3.09 μB on 5 of 25 sites
SCF iter   1: dr2=1.38e1  M=3.000 μB ∫|m|=3.118 μB
SCF iter   2: dr2=6.36e0  M=3.000 μB ∫|m|=3.146 μB
SCF iter  10: F=-48396.280766 eV  dr2=7.46e-4  M=3.000 μB ∫|m|=3.249 μB
SCF iter  18: F=-48396.358652 eV  dr2=9.88e-6  M=3.000 μB ∫|m|=3.266 μB
SCF converged after 18 iterations
Magnetization: 3.0000 μB (115.0000 up, 112.0000 down)
Absolute magnetization: 3.2254 μB (∫|ρ↑−ρ↓|, with the PAW one-centre terms)
E sigma→0 (E₀):  -48396.358652 eV

Our DFT code, spin-polarised r²SCAN+U with U in eV of Cu 3.56, polymorph S9, seeded moments: last state (some lines and columns)
Crystal: 25 atoms, lattice volume = 314.888 Å³
Starting moments: Σ|m| = 2 μB on 3 of 25 sites
SCF iter   1: dr2=1.30e1  M=3.000 μB ∫|m|=3.076 μB
SCF iter   2: dr2=6.16e0  M=3.000 μB ∫|m|=3.213 μB
SCF iter   7: dr2=9.02e-3  M=3.000 μB ∫|m|=3.263 μB
SCF iter  13: F=-48396.358678 eV  dr2=2.27e-5  M=3.000 μB ∫|m|=3.266 μB
SCF converged after 13 iterations
Magnetization: 3.0000 μB (115.0000 up, 112.0000 down)
Absolute magnetization: 3.2255 μB (∫|ρ↑−ρ↓|, with the PAW one-centre terms)
E sigma→0 (E₀):  -48396.358678 eV
